# A search for the voltage window for F1-1: Sr3Y13Al4

Its self-consistent runs, the preliminary ones and those for corrections included. Energies and band edges depend on the cutoff and k-points, and different programs and functionals share no zero
| Program | Functional | Cutoff (eV) | Cell | Å³/atom | k-points | Energy (eV) | Pressure (GPa) | Largest force (eV/Å) |
| --- | --- | --- | --- | --- | --- | --- | --- | --- |
| VASP | r2scan+rvv10 (spin) | 500 | Y8Al4 | 26.676 | 8 | −191.36931 |  | 0.1044 |
| VASP | r2scan+rvv10 (spin) | 600 | Y8Al4 | 26.540 | 12 | −191.39162 | 0.021 | 0.0044 |
| VASP | r2scan+rvv10 (spin) | 600 | Y8Al4 | 26.539 | 12 | −191.39160 | 0.024 | 0.0054 |
| VASP | r2scan+rvv10 (spin) | 500 | Y8Al4 | 26.540 | 24 | −191.37496 |  | 0.0100 |
| VASP | r2scan+rvv10 | 500 | Y8Al4 | 26.540 | 24 | −191.37496 |  | 0.0094 |
| VASP | r2scan+rvv10 | 600 | Y8Al4 | 26.540 | 36 | −191.38291 | −0.038 | 0.0155 |
| VASP | r2scan+rvv10 (spin) | 500 | Li1Y2Al1 | 24.082 | 8 | −51.90571 |  | 0.0000 |
| VASP | r2scan+rvv10 (spin) | 600 | Li1Y2Al1 | 24.293 | 10 | −51.93771 | −0.006 | 0.0000 |
| VASP | r2scan+rvv10 | 500 | Li1Y2Al1 | 24.293 | 16 | −51.92561 |  | 0.0000 |
| VASP | r2scan+rvv10 (spin) | 500 | Li1Y2Al1 | 24.293 | 16 | −51.92664 |  | 0.0000 |
| VASP | r2scan+rvv10 (spin) | 600 | Li1Y2Al1 | 24.293 | 56 | −51.93661 | −0.079 | 0.0000 |
| VASP | r2scan+rvv10 (spin) | 500 | Y24Al16 | 26.433 | 4 | −604.56992 |  | 0.1607 |
| VASP | r2scan+rvv10 | 600 | Y24Al16 | 26.302 | 4 | −604.61937 | 0.010 | 0.0153 |
| VASP | r2scan+rvv10 (spin) | 500 | Y24Al16 | 26.302 | 6 | −604.63012 |  | 0.0577 |
| VASP | r2scan+rvv10 | 500 | Y24Al16 | 26.302 | 6 | −604.56839 |  | 0.0282 |
| VASP | r2scan+rvv10 (spin) | 600 | Y24Al16 | 26.302 | 12 | −604.64973 | 0.084 | 0.0627 |
| VASP | r2scan+rvv10 (spin) | 500 | Li2Y6Al4 | 24.028 | 7 | −159.25072 |  | 0.1588 |
| VASP | r2scan+rvv10 | 600 | Li2Y6Al4 | 23.909 | 7 | −159.28224 | 0.011 | 0.0208 |
| VASP | r2scan+rvv10 (spin) | 500 | Li2Y6Al4 | 23.909 | 14 | −159.27371 |  | 0.0252 |
| VASP | r2scan+rvv10 | 500 | Li2Y6Al4 | 23.909 | 14 | −159.27372 |  | 0.0252 |
| VASP | r2scan+rvv10 | 600 | Li2Y6Al4 | 23.909 | 31 | −159.26121 | −0.068 | 0.0277 |
| VASP | r2scan+rvv10 (spin) | 500 | Y4Al3Li1 | 23.822 | 8 | −107.34224 |  | 0.1424 |
| VASP | r2scan+rvv10 | 600 | Y4Al3Li1 | 23.663 | 9 | −107.39189 | −0.010 | 0.0146 |
| VASP | r2scan+rvv10 (spin) | 500 | Y4Al3Li1 | 23.663 | 20 | −107.37989 |  | 0.0297 |
| VASP | r2scan+rvv10 | 500 | Y4Al3Li1 | 23.663 | 20 | −107.37989 |  | 0.0297 |
| VASP | r2scan+rvv10 | 600 | Y4Al3Li1 | 23.663 | 30 | −107.38645 | 0.004 | 0.0265 |
